# Powder patterns and thermal motion: MnSn4HN3, polymorph S1685

DFT here is VASP in r²SCAN+rVV10.

The nominal charges in MnSn4HN3 are Mn +2, Sn +2, H -1 and N -3.

Conventional cell of polymorph S1685 in DFT, without thermal expansion
| Space group | a (Å) | b | c | α (°) | β | γ |
| --- | --- | --- | --- | --- | --- | --- |
| P1 | 3.294 | 5.724 | 18.984 | 98.1 | 94.7 | 90.1 |

Its highest X-ray peaks from 2θ = 3.1° to 70°, simulated for a wavelength of 1.5406 Å and lines 0.12° wide, each given by the reflection that adds the most at its top
| h k l | d (Å) | 2θ (°) | Peak's height (highest = 100) |
| --- | --- | --- | --- |
| 0 0 1 | 18.728 | 4.71 | 100 |
| 0 0 2 | 9.364 | 9.44 | 33 |
| 0 0 5 | 3.746 | 23.74 | 10 |
| 0 0 6 | 3.121 | 28.57 | 12 |
| 0 2 1 | 2.744 | 32.60 | 21 |
| 1 −1 2 | 2.731 | 32.77 | 21 |

Mean square displacements in S1685 at 300 K, in the learned potential (Å²)
| H | N | Mn | Sn |
| --- | --- | --- | --- |
| 0.0420 | 0.1713 | 0.0176 | 0.0267 |

Limits and warnings
Texture, absorption, anomalous scattering and diffuse scattering are left out.
The peaks' angles have no error bar, since the learned potential's relaxed structure is too far from DFT's for their lines to be compared.
No thermal expansion could be calculated for S1685, so its cell is the static one, and a warm sample's lines would shift.
The neutron pattern is the nuclei's alone, with no magnetic lines.
For these phonons DFT's structure of S1685 was relaxed afresh in the learned potential, which changed it by 1.1% in volume and up to 0.41 Å in an atom's place. Only the thermal motion and expansion come from the result, which can differ from the search's structure too.
With the force constants interpolated between the supercell's own wave vectors, S1685 has imaginary modes down to 0.38i THz, which are left out of any sum that meets them. At q = (−1/2, −1/2, 1/2) in the conventional cell's reciprocal axes, interpolation gives 0.38i THz, and a supercell that holds that wave vector gives 0.37i THz. So the structure may distort when cold, and values that hang on the lowest modes are unsure.
In S1685 88% of the rms force at 100 K isn't harmonic, so its values at that temperature and above are rough.
No separate long-range electric term is added to the phonons, so the splitting of longitudinal from transverse optical modes is missing at Γ and rough near it.
Ordinary hydrogen gives neutrons a large incoherent background, and the deuteride's strengths would differ.
Fluorescence from Mn would raise the background at this wavelength (copper Kα₁).
